# Self-consistent phonons for S17: TlPd2Cl5

Its self-consistent runs, the preliminary ones and those for corrections included. Energies and band edges depend on the cutoff and k-points, and different programs and functionals share no zero. A gap that is reported also takes in k-points off these meshes
| Program | Functional | Cutoff (eV) | Cell | Å³/atom | k-points | Energy (eV) | Band edges on its mesh (eV) | Pressure (GPa) | Largest force (eV/Å) |
| --- | --- | --- | --- | --- | --- | --- | --- | --- | --- |
| Our DFT code | r2scan+rvv10 | 500 | Tl2Pd4Cl10 | 24.604 | 11 | −61688.26844 | 4.9295 6.3479 | −0.085 | 0.0227 |
| Our DFT code | r2scan+rvv10 | 500 | Tl2Pd4Cl10 | 24.430 | 11 | −61688.26991 | 5.0295 6.4267 | −0.002 | 0.0011 |
| Our DFT code | r2scan+rvv10 | 500 | Tl2Pd4Cl10 | 24.430 | 38 | −61688.27085 | 5.0438 6.4295 | −0.003 | 0.0013 |
| Our DFT code | r2scan+rvv10 | 500 | Tl2Pd4Cl10 | 24.430 | 16 | −61688.27084 | 5.0347 6.4415 | −0.003 | 0.0014 |
| Our DFT code | r2scan+rvv10 | 500 | Tl4Pd8Cl20 | 27.121 | 8 | −123371.59328 | 3.9280 4.8223 | 0.047 | 2.5283 |
| Our DFT code | r2scan+rvv10 | 500 | Tl4Pd8Cl20 | 27.121 | 8 | −123372.34556 | 3.9338 4.6923 | −0.215 | 2.5426 |
| Our DFT code | r2scan+rvv10 | 500 | Tl4Pd8Cl20 | 27.121 | 8 | −123372.96372 | 4.0121 4.8719 | −0.531 | 2.1240 |
| Our DFT code | r2scan+rvv10 | 500 | Tl4Pd8Cl20 | 27.121 | 8 | −123371.31955 | 3.9789 4.6764 | −0.625 | 3.1951 |
| Our DFT code | r2scan+rvv10 | 500 | Tl4Pd8Cl20 | 27.121 | 8 | −123372.82506 | 3.9267 5.0628 | 0.342 | 4.7169 |
| Our DFT code | r2scan+rvv10 | 500 | Tl4Pd8Cl20 | 27.121 | 8 | −123372.71608 | 3.9591 5.1044 | −0.105 | 3.2703 |
| Our DFT code | r2scan+rvv10 | 500 | Tl4Pd8Cl20 | 27.121 | 8 | −123372.54201 | 4.1612 4.9140 | −1.810 | 3.0546 |
| Our DFT code | r2scan+rvv10 | 500 | Tl4Pd8Cl20 | 27.121 | 8 | −123371.49369 | 3.9685 4.8911 | −0.523 | 4.0996 |
| Our DFT code | r2scan+rvv10 | 500 | Tl4Pd8Cl20 | 27.121 | 8 | −123371.09746 | 3.9182 4.7303 | −0.131 | 4.3658 |
| Our DFT code | r2scan+rvv10 | 500 | Tl4Pd8Cl20 | 27.121 | 8 | −123372.10137 | 4.3620 4.9080 | −0.491 | 2.8037 |
| Our DFT code | r2scan+rvv10 | 500 | Tl4Pd8Cl20 | 27.121 | 8 | −123372.05790 | 4.0010 4.8989 | −0.487 | 2.5229 |
| Our DFT code | r2scan+rvv10 | 500 | Tl4Pd8Cl20 | 27.121 | 8 | −123372.15533 | 4.3084 4.7660 | −1.669 | 2.7565 |
| Our DFT code | r2scan+rvv10 | 500 | Tl4Pd8Cl20 | 27.121 | 8 | −123373.21535 | 4.0371 5.0157 | −0.989 | 2.6064 |
| Our DFT code | r2scan+rvv10 | 500 | Tl4Pd8Cl20 | 27.121 | 8 | −123372.71001 | 4.0326 5.0238 | 0.145 | 2.9713 |
